# A search for the whole electrode reaction for F1-1: Cs5K5Rb6Tl5Au6Cl18F9

Its self-consistent runs, the preliminary ones and those for corrections included. Energies and band edges depend on the cutoff and k-points, and different programs and functionals share no zero
| Program | Functional | Cutoff (eV) | Cell | Å³/atom | k-points | Energy (eV) | Pressure (GPa) | Largest force (eV/Å) |
| --- | --- | --- | --- | --- | --- | --- | --- | --- |
| VASP | r2scan+rvv10 (spin) | 500 | Cs1Cl1 | 35.569 | 10 | −36.63192 |  | 0.0000 |
| VASP | r2scan+rvv10 | 600 | Cs1Cl1 | 34.076 | 8 | −36.64031 | 0.041 | 0.0000 |
| VASP | r2scan+rvv10 | 600 | Cs1Cl1 | 34.076 | 20 | −36.64027 | 0.075 | 0.0000 |
| VASP | r2scan+rvv10 (spin) | 500 | K1Cl1 | 31.008 | 8 | −18.44474 |  | 0.0000 |
| VASP | r2scan+rvv10 | 600 | K1Cl1 | 30.236 | 8 | −18.45050 | 0.006 | 0.0000 |
| VASP | r2scan+rvv10 | 600 | K1Cl1 | 30.236 | 20 | −18.45070 | 0.048 | 0.0000 |
| VASP | r2scan+rvv10 (spin) | 500 | Rb1Cl1 | 30.487 | 10 | −26.13066 |  | 0.0000 |
| VASP | r2scan+rvv10 | 600 | Rb1Cl1 | 29.433 | 8 | −26.13738 | 0.025 | 0.0000 |
| VASP | r2scan+rvv10 | 600 | Rb1Cl1 | 29.433 | 28 | −26.13756 | 0.069 | 0.0000 |
| VASP | r2scan+rvv10 (spin) | 500 | Tl1Cl1 | 28.254 | 10 | −60.75254 |  | 0.0000 |
| VASP | r2scan+rvv10 | 600 | Tl1Cl1 | 27.256 | 8 | −60.76780 | 0.035 | 0.0000 |
| VASP | r2scan+rvv10 | 600 | Tl1Cl1 | 27.256 | 28 | −60.76050 | 0.161 | 0.0000 |
| VASP | r2scan+rvv10 (spin) | 500 | Cs24Tl8Cl48 | 35.585 | 3 | −1473.75377 |  | 0.1040 |
| VASP | r2scan+rvv10 | 600 | Cs24Tl8Cl48 | 33.835 | 2 | −1474.17824 | 0.015 | 0.0036 |
| VASP | r2scan+rvv10 | 600 | Cs24Tl8Cl48 | 33.835 | 5 | −1474.23600 | 0.048 | 0.0089 |
| VASP | r2scan+rvv10 (spin) | 500 | K8Tl4F20 | 15.714 | 6 | −416.19627 |  | 0.0569 |
| VASP | r2scan+rvv10 | 600 | K8Tl4F20 | 15.334 | 5 | −416.13934 | 0.049 | 0.0068 |
| VASP | r2scan+rvv10 | 600 | K8Tl4F20 | 15.334 | 16 | −416.14066 | 0.013 | 0.0072 |
| VASP | r2scan+rvv10 (spin) | 500 | Rb1Cl1 | 36.084 | 8 | −26.12473 |  | 0.0000 |
| VASP | r2scan+rvv10 | 600 | Rb1Cl1 | 35.163 | 8 | −26.12952 | 0.007 | 0.0000 |
| VASP | r2scan+rvv10 | 600 | Rb1Cl1 | 35.163 | 20 | −26.12961 | 0.046 | 0.0000 |
| VASP | r2scan+rvv10 (spin) | 500 | Li3Au1 | 15.498 | 8 | −63.04954 |  | 0.0000 |
| VASP | r2scan+rvv10 | 600 | Li3Au1 | 15.122 | 10 | −63.08870 | 0.014 | 0.0000 |
| VASP | r2scan+rvv10 | 600 | Li3Au1 | 15.122 | 72 | −63.06380 | −0.080 | 0.0000 |
| VASP | r2scan+rvv10 (spin) | 500 | Li1F1 | 8.176 | 20 | −13.27824 |  | 0.0000 |
| VASP | r2scan+rvv10 | 600 | Li1F1 | 7.865 | 16 | −13.28396 | 0.098 | 0.0000 |
| VASP | r2scan+rvv10 | 600 | Li1F1 | 7.865 | 56 | −13.28395 | −0.220 | 0.0000 |
| VASP | r2scan+rvv10 (spin) | 500 | Li26Tl6 | 18.381 | 3 | −428.03733 |  | 0.1076 |
| VASP | r2scan+rvv10 | 600 | Li26Tl6 | 18.016 | 3 | −428.42109 | 0.024 | 0.0071 |
| VASP | r2scan+rvv10 | 600 | Li26Tl6 | 18.016 | 10 | −428.09430 | −0.121 | 0.0305 |
| VASP | r2scan+rvv10 (spin) | 500 | Cs3Li2Cl5 | 29.468 | 11 | −137.96952 |  | 0.0255 |
| VASP | r2scan+rvv10 | 600 | Cs3Li2Cl5 | 28.452 | 7 | −138.00820 | 0.024 | 0.0120 |
| VASP | r2scan+rvv10 | 600 | Cs3Li2Cl5 | 28.452 | 31 | −138.00931 | 0.047 | 0.0098 |
| VASP | r2scan+rvv10 (spin) | 500 | Li5Au2 | 15.244 | 18 | −121.87519 |  | 0.0355 |
| VASP | r2scan+rvv10 | 600 | Li5Au2 | 15.053 | 23 | −121.94699 | −0.044 | 0.0092 |
| VASP | r2scan+rvv10 | 600 | Li5Au2 | 15.053 | 134 | −121.90435 | −0.083 | 0.0269 |
| VASP | r2scan+rvv10 (spin) | 500 | Li3Tl1 | 18.099 | 8 | −65.79491 |  | 0.0000 |
| VASP | r2scan+rvv10 (spin) | 600 | Li3Tl1 | 18.145 | 10 | −65.77781 | 0.000 | 0.0000 |
| VASP | r2scan+rvv10 (spin) | 600 | Li3Tl1 | 18.147 | 10 | −65.77781 | −0.007 | 0.0000 |
| VASP | r2scan+rvv10 | 600 | Li3Tl1 | 18.145 | 72 | −65.81104 | −0.149 | 0.0000 |
| VASP | r2scan+rvv10 (spin) | 500 | Rb2Li2Cl4 | 26.829 | 10 | −80.35266 |  | 0.0052 |
| VASP | r2scan+rvv10 | 600 | Rb2Li2Cl4 | 26.085 | 10 | −80.37806 | 0.016 | 0.0108 |
| VASP | r2scan+rvv10 | 600 | Rb2Li2Cl4 | 26.085 | 28 | −80.37831 | 0.033 | 0.0283 |
